# A comparison of methods: La2Cr5O18

The nominal charges in La2Cr5O18 are La +3, Cr +6 and O -2.

VASP's OUTCAR for polymorph S2, relaxed in r2SCAN+D3(BJ)
  FREE ENERGIE OF THE ION-ELECTRON SYSTEM (eV)
  ---------------------------------------------------
  free  energy   TOTEN  =      -309.52251128 eV
  energy  without entropy=     -309.52251128  energy(sigma->0) =     -309.52251128
 Edisp (eV)   -1.83865
  in kB      -4.27907    -4.23558    -4.02624     0.00000     0.00000    -0.15820
  external pressure =       -4.18 kB  Pullay stress =        0.00 kB
 VOLUME and BASIS-vectors are now :
 -----------------------------------------------------------------------------
  energy-cutoff  :      600.00
  volume of cell :      379.02
      direct lattice vectors                 reciprocal lattice vectors
    -1.958192958 -0.000000000  4.753178769     0.000305869  0.000000000  0.210511533
     6.403044234 -6.230520799 -0.009303495     0.078134627 -0.080250113  0.032189548
     6.403044234  6.230520799 -0.009303495     0.078134627  0.080250113  0.032189548
  length of vectors
     5.140741977  8.934117273  8.934117273     0.210511755  0.116538696  0.116538696

VASP's OUTCAR for polymorph S2, relaxed in r2SCAN+D4
  FREE ENERGIE OF THE ION-ELECTRON SYSTEM (eV)
  ---------------------------------------------------
  free  energy   TOTEN  =      -309.44493589 eV
  energy  without entropy=     -309.44493589  energy(sigma->0) =     -309.44493589
  Edisp (eV):   -1.74836
  in kB      -5.92912    -5.96173    -5.77230     0.00000     0.00000    -0.07201
  external pressure =       -5.89 kB  Pullay stress =        0.00 kB
 VOLUME and BASIS-vectors are now :
 -----------------------------------------------------------------------------
  energy-cutoff  :      600.00
  volume of cell :      381.19
      direct lattice vectors                 reciprocal lattice vectors
    -1.966485079 -0.000000000  4.774418377     0.000508189  0.000000000  0.209658908
     6.415074995 -6.229047440 -0.015549393     0.078019302 -0.080269095  0.032134551
     6.415074995  6.229047440 -0.015549393     0.078019302  0.080269095  0.032134551
  length of vectors
     5.163538942  8.941725840  8.941725840     0.209659524  0.116459300  0.116459300

VASP's OUTCAR for polymorph S2, relaxed in r2SCAN+rVV10
  FREE ENERGIE OF THE ION-ELECTRON SYSTEM (eV)
  ---------------------------------------------------
  free  energy   TOTEN  =      -301.30538329 eV
  energy  without entropy=     -301.30538329  energy(sigma->0) =     -301.30538329
  in kB      -4.58039    -4.80780    -4.64302    -0.00000    -0.00000    -0.21312
  external pressure =       -4.68 kB  Pullay stress =        0.00 kB
 VOLUME and BASIS-vectors are now :
 -----------------------------------------------------------------------------
  energy-cutoff  :      600.00
  volume of cell :      377.46
      direct lattice vectors                 reciprocal lattice vectors
    -1.954702801  0.000000000  4.735145378    -0.000239848 -0.000000000  0.211087747
     6.396539191 -6.228088139  0.007268052     0.078130622 -0.080281459  0.032252895
     6.396539191  6.228088139  0.007268052     0.078130622  0.080281459  0.032252895
  length of vectors
     5.122739969  8.927757183  8.927757183     0.211087883  0.116575108  0.116575108

VASP's OUTCAR for polymorph S3, relaxed in r2SCAN+D3(BJ)
  FREE ENERGIE OF THE ION-ELECTRON SYSTEM (eV)
  ---------------------------------------------------
  free  energy   TOTEN  =      -618.94751134 eV
  energy  without entropy=     -618.94751134  energy(sigma->0) =     -618.94751134
 Edisp (eV)   -3.62923
  in kB      -6.97988    -6.95994    -6.95465     0.11424    -0.14248    -0.09574
  external pressure =       -6.96 kB  Pullay stress =        0.00 kB
 VOLUME and BASIS-vectors are now :
 -----------------------------------------------------------------------------
  energy-cutoff  :      600.00
  volume of cell :      768.80
      direct lattice vectors                 reciprocal lattice vectors
     8.965480486 -0.000000000 -0.000000000     0.111538919 -0.008798187 -0.038070362
     0.710929148  9.012796464  0.000000000    -0.000000000  0.110953354 -0.042683355
     3.536151470  3.660147234  9.514379030     0.000000000 -0.000000000  0.105104074
  length of vectors
     8.965480486  9.040792021 10.790016372     0.118184986  0.118880257  0.105104074

VASP's OUTCAR for polymorph S3, relaxed in r2SCAN+D4
  FREE ENERGIE OF THE ION-ELECTRON SYSTEM (eV)
  ---------------------------------------------------
  free  energy   TOTEN  =      -618.80040152 eV
  energy  without entropy=     -618.80040152  energy(sigma->0) =     -618.80040152
  Edisp (eV):   -3.46502
  in kB      -7.86179    -7.90427    -7.99094    -0.00419    -0.02885    -0.04816
  external pressure =       -7.92 kB  Pullay stress =        0.00 kB
 VOLUME and BASIS-vectors are now :
 -----------------------------------------------------------------------------
  energy-cutoff  :      600.00
  volume of cell :      772.88
      direct lattice vectors                 reciprocal lattice vectors
     8.973996976 -0.000832524  0.002470645     0.111442736 -0.008774642 -0.038081210
     0.709794977  9.034111501 -0.004453630     0.000021958  0.110668912 -0.042464664
     3.545203151  3.656902445  9.532237378    -0.000028874  0.000053981  0.104897195
  length of vectors
     8.973997354  9.061953396 10.807633890     0.118095963  0.118536308  0.104897213

VASP's OUTCAR for polymorph S3, relaxed in r2SCAN+rVV10
  FREE ENERGIE OF THE ION-ELECTRON SYSTEM (eV)
  ---------------------------------------------------
  free  energy   TOTEN  =      -602.47846108 eV
  energy  without entropy=     -602.47846108  energy(sigma->0) =     -602.47846108
  in kB      -5.55906    -5.43252    -5.59819    -0.11238     0.17378    -0.02124
  external pressure =       -5.53 kB  Pullay stress =        0.00 kB
 VOLUME and BASIS-vectors are now :
 -----------------------------------------------------------------------------
  energy-cutoff  :      600.00
  volume of cell :      761.88
      direct lattice vectors                 reciprocal lattice vectors
     8.940762218 -0.000172255 -0.003930672     0.111830241 -0.008646758 -0.038393831
     0.707039994  8.984844014  0.035908909    -0.000016527  0.111469609 -0.042478600
     3.540479007  3.619698324  9.497201872     0.000046346 -0.000425045  0.105438892
  length of vectors
     8.940763083  9.012691993 10.762622866     0.118553176  0.119289167  0.105439759

VASP's OUTCAR for polymorph S4, relaxed in r2SCAN+D3(BJ)
  FREE ENERGIE OF THE ION-ELECTRON SYSTEM (eV)
  ---------------------------------------------------
  free  energy   TOTEN  =      -618.90744543 eV
  energy  without entropy=     -618.90744543  energy(sigma->0) =     -618.90744543
 Edisp (eV)   -3.61836
  in kB      -7.27589    -7.32228    -7.20723    -0.11697     0.05086     0.15234
  external pressure =       -7.27 kB  Pullay stress =        0.00 kB
 VOLUME and BASIS-vectors are now :
 -----------------------------------------------------------------------------
  energy-cutoff  :      600.00
  volume of cell :      770.05
      direct lattice vectors                 reciprocal lattice vectors
     8.948539497  0.004923034  0.006669087     0.111777553 -0.004944716 -0.033214009
     0.400995402  8.989571929  0.011182293    -0.000035002  0.111285330 -0.035184442
     2.980263911  3.029381223  9.578704685    -0.000077783 -0.000126473  0.104462449
  length of vectors
     8.948543337  8.998517980 10.479060407     0.116712647  0.116714913  0.104462555

VASP's OUTCAR for polymorph S4, relaxed in r2SCAN+D4
  FREE ENERGIE OF THE ION-ELECTRON SYSTEM (eV)
  ---------------------------------------------------
  free  energy   TOTEN  =      -618.75091113 eV
  energy  without entropy=     -618.75091113  energy(sigma->0) =     -618.75091113
  Edisp (eV):   -3.47148
  in kB      -6.47079    -6.49679    -6.49910     0.07532    -0.01156     0.07794
  external pressure =       -6.49 kB  Pullay stress =        0.00 kB
 VOLUME and BASIS-vectors are now :
 -----------------------------------------------------------------------------
  energy-cutoff  :      600.00
  volume of cell :      768.10
      direct lattice vectors                 reciprocal lattice vectors
     8.945729590 -0.001415957 -0.011247968     0.111742471 -0.005063753 -0.033330278
     0.404961760  8.980052640 -0.006640845    -0.000026858  0.111332972 -0.035375594
     2.987831202  3.036958392  9.555552932     0.000131515  0.000071413  0.104587373
  length of vectors
     8.945736773  8.989181472 10.462258045     0.116717303  0.116818081  0.104587480

VASP's OUTCAR for polymorph S4, relaxed in r2SCAN+rVV10
  FREE ENERGIE OF THE ION-ELECTRON SYSTEM (eV)
  ---------------------------------------------------
  free  energy   TOTEN  =      -602.45111316 eV
  energy  without entropy=     -602.45111316  energy(sigma->0) =     -602.45111316
  in kB      -5.99212    -6.00817    -6.00996    -0.21125     0.03441     0.00759
  external pressure =       -6.00 kB  Pullay stress =        0.00 kB
 VOLUME and BASIS-vectors are now :
 -----------------------------------------------------------------------------
  energy-cutoff  :      600.00
  volume of cell :      761.09
      direct lattice vectors                 reciprocal lattice vectors
     8.976535606 -0.016008136 -0.023644195     0.111298652 -0.005159670 -0.035572946
     0.408642944  8.916106612 -0.014695455     0.000111580  0.112096195 -0.033532659
     3.166601401  2.837476164  9.495924934     0.000277299  0.000160628  0.105167863
  length of vectors
     8.976581020  8.925478258 10.404384930     0.116959166  0.117004310  0.105168351

VASP's OUTCAR for polymorph S5, relaxed in r2SCAN+D3(BJ)
  FREE ENERGIE OF THE ION-ELECTRON SYSTEM (eV)
  ---------------------------------------------------
  free  energy   TOTEN  =      -618.86489072 eV
  energy  without entropy=     -618.86489072  energy(sigma->0) =     -618.86489072
 Edisp (eV)   -3.65736
  in kB      -7.22122    -7.29066    -6.89010     0.09229    -0.01813     0.14680
  external pressure =       -7.13 kB  Pullay stress =        0.00 kB
 VOLUME and BASIS-vectors are now :
 -----------------------------------------------------------------------------
  energy-cutoff  :      600.00
  volume of cell :      764.06
      direct lattice vectors                 reciprocal lattice vectors
     8.974019758  0.001078872  0.000444745     0.111435840 -0.007819744 -0.042704745
     0.631618782  8.995759915  0.000946733    -0.000011605  0.111168035 -0.035518091
     3.839503795  3.024512469  9.465163968    -0.000005235 -0.000010752  0.105656133
  length of vectors
     8.974019834  9.017906610 10.652642583     0.119594273  0.116704186  0.105656133

VASP's OUTCAR for polymorph S5, relaxed in r2SCAN+D4
  FREE ENERGIE OF THE ION-ELECTRON SYSTEM (eV)
  ---------------------------------------------------
  free  energy   TOTEN  =      -618.71489932 eV
  energy  without entropy=     -618.71489932  energy(sigma->0) =     -618.71489932
  Edisp (eV):   -3.48480
  in kB      -6.78920    -6.85028    -6.87673    -0.11534     0.02203     0.03842
  external pressure =       -6.84 kB  Pullay stress =        0.00 kB
 VOLUME and BASIS-vectors are now :
 -----------------------------------------------------------------------------
  energy-cutoff  :      600.00
  volume of cell :      769.47
      direct lattice vectors                 reciprocal lattice vectors
     8.991051059  0.016475015  0.003703709     0.111253610 -0.007826851 -0.042643016
     0.639005594  9.021304718  0.011332953    -0.000188643  0.110906536 -0.035393582
     3.852284430  3.036105972  9.493170082    -0.000043180 -0.000129347  0.105397780
  length of vectors
     8.991066916  9.043914827 10.685425261     0.119402898  0.116417357  0.105397868

VASP's OUTCAR for polymorph S5, relaxed in r2SCAN+rVV10
  FREE ENERGIE OF THE ION-ELECTRON SYSTEM (eV)
  ---------------------------------------------------
  free  energy   TOTEN  =      -602.39788249 eV
  energy  without entropy=     -602.39788249  energy(sigma->0) =     -602.39788249
  in kB      -6.07338    -6.01192    -6.15345    -0.00504    -0.05756     0.02732
  external pressure =       -6.08 kB  Pullay stress =        0.00 kB
 VOLUME and BASIS-vectors are now :
 -----------------------------------------------------------------------------
  energy-cutoff  :      600.00
  volume of cell :      753.46
      direct lattice vectors                 reciprocal lattice vectors
     8.936289878  0.000433066  0.030355178     0.112048171 -0.007817206 -0.042547848
     0.618333098  8.957008932 -0.017290830     0.000116128  0.111567327 -0.035778866
     3.787354966  3.016851475  9.419579697    -0.000360869  0.000229987  0.106233286
  length of vectors
     8.936341444  8.978343043 10.591219578     0.120109203  0.117164027  0.106234148

VASP's OUTCAR for polymorph S7, relaxed in r2SCAN+D3(BJ)
  FREE ENERGIE OF THE ION-ELECTRON SYSTEM (eV)
  ---------------------------------------------------
  free  energy   TOTEN  =      -618.82267054 eV
  energy  without entropy=     -618.82267054  energy(sigma->0) =     -618.82267054
 Edisp (eV)   -3.57849
  in kB      -7.65298    -7.55379    -7.38203     0.07289    -0.01117    -0.10170
  external pressure =       -7.53 kB  Pullay stress =        0.00 kB
 VOLUME and BASIS-vectors are now :
 -----------------------------------------------------------------------------
  energy-cutoff  :      600.00
  volume of cell :      779.43
      direct lattice vectors                 reciprocal lattice vectors
     8.974004881  0.003679430 -0.000616282     0.111433341 -0.006177722 -0.031459167
     0.498160679  8.975708354  0.001979582    -0.000048346  0.111423049 -0.038751044
     2.918725137  3.366907580  9.677416763     0.000007106 -0.000023186  0.103339284
  length of vectors
     8.974005657  8.989522147 10.653986028     0.115953581  0.117969240  0.103339287

VASP's OUTCAR for polymorph S7, relaxed in r2SCAN+D4
  FREE ENERGIE OF THE ION-ELECTRON SYSTEM (eV)
  ---------------------------------------------------
  free  energy   TOTEN  =      -618.68894186 eV
  energy  without entropy=     -618.68894186  energy(sigma->0) =     -618.68894186
  Edisp (eV):   -3.43179
  in kB      -4.32217    -4.30070    -4.48438     0.19162     0.06973     0.11868
  external pressure =       -4.37 kB  Pullay stress =        0.00 kB
 VOLUME and BASIS-vectors are now :
 -----------------------------------------------------------------------------
  energy-cutoff  :      600.00
  volume of cell :      782.82
      direct lattice vectors                 reciprocal lattice vectors
     8.991821098  0.013056995  0.005741665     0.111240932 -0.006035805 -0.031306060
     0.488437487  8.975144982  0.005175134    -0.000137216  0.111448511 -0.038553659
     2.913432768  3.360676832  9.704465598    -0.000065743 -0.000055861  0.103084426
  length of vectors
     8.991832411  8.988427305 10.675153011     0.115719684  0.117928682  0.103084462

VASP's OUTCAR for polymorph S7, relaxed in r2SCAN+rVV10
  FREE ENERGIE OF THE ION-ELECTRON SYSTEM (eV)
  ---------------------------------------------------
  free  energy   TOTEN  =      -602.33952701 eV
  energy  without entropy=     -602.33952701  energy(sigma->0) =     -602.33952701
  in kB      -6.60049    -7.21235    -7.49415     0.05446     0.03486    -0.23088
  external pressure =       -7.10 kB  Pullay stress =        0.00 kB
 VOLUME and BASIS-vectors are now :
 -----------------------------------------------------------------------------
  energy-cutoff  :      600.00
  volume of cell :      773.77
      direct lattice vectors                 reciprocal lattice vectors
     8.948476161 -0.004415448 -0.031475130     0.111635473 -0.006113732 -0.031950173
     0.497584085  8.955445027  0.024940166    -0.000080196  0.111775530 -0.038480317
     2.945346434  3.325903973  9.654766325     0.000364146 -0.000308669  0.103571028
  length of vectors
     8.948532605  8.969292478 10.627850942     0.116278416  0.118213833  0.103572128

VASP's OUTCAR for polymorph S6, relaxed in r2SCAN+D3(BJ)
  FREE ENERGIE OF THE ION-ELECTRON SYSTEM (eV)
  ---------------------------------------------------
  free  energy   TOTEN  =      -618.83288754 eV
  energy  without entropy=     -618.83288754  energy(sigma->0) =     -618.83288754
 Edisp (eV)   -3.65588
  in kB      -6.12823    -5.93731    -6.22227    -0.02568     0.01619    -0.10533
  external pressure =       -6.10 kB  Pullay stress =        0.00 kB
 VOLUME and BASIS-vectors are now :
 -----------------------------------------------------------------------------
  energy-cutoff  :      600.00
  volume of cell :      762.41
      direct lattice vectors                 reciprocal lattice vectors
     8.753382541  0.000000000  0.000000000     0.114241551 -0.005700458 -0.032491603
     0.448679197  8.991875325 -0.000000000     0.000000000  0.111211506 -0.036614067
     2.914034561  3.189027199  9.686346034    -0.000000000  0.000000000  0.103238104
  length of vectors
     8.753382541  9.003062528 10.605979039     0.118908921  0.117083684  0.103238104

VASP's OUTCAR for polymorph S6, relaxed in r2SCAN+D4
  FREE ENERGIE OF THE ION-ELECTRON SYSTEM (eV)
  ---------------------------------------------------
  free  energy   TOTEN  =      -618.67581144 eV
  energy  without entropy=     -618.67581144  energy(sigma->0) =     -618.67581144
  Edisp (eV):   -3.48287
  in kB      -6.85342    -6.76737    -6.61832    -0.08585    -0.22210    -0.00674
  external pressure =       -6.75 kB  Pullay stress =        0.00 kB
 VOLUME and BASIS-vectors are now :
 -----------------------------------------------------------------------------
  energy-cutoff  :      600.00
  volume of cell :      765.73
      direct lattice vectors                 reciprocal lattice vectors
     8.761637093 -0.000000000 -0.000000000     0.114133921 -0.005739286 -0.032443044
     0.453125535  9.011049708 -0.000000000     0.000000000  0.110974862 -0.036774785
     2.918524142  3.213963770  9.698743021     0.000000000  0.000000000  0.103106145
  length of vectors
     8.761637093  9.022435347 10.626051123     0.118794118  0.116909387  0.103106145

VASP's OUTCAR for polymorph S6, relaxed in r2SCAN+rVV10
  FREE ENERGIE OF THE ION-ELECTRON SYSTEM (eV)
  ---------------------------------------------------
  free  energy   TOTEN  =      -602.38289929 eV
  energy  without entropy=     -602.38289929  energy(sigma->0) =     -602.38289929
  in kB      -5.07671    -5.07575    -5.19275    -0.14831     0.06721     0.05617
  external pressure =       -5.12 kB  Pullay stress =        0.00 kB
 VOLUME and BASIS-vectors are now :
 -----------------------------------------------------------------------------
  energy-cutoff  :      600.00
  volume of cell :      756.30
      direct lattice vectors                 reciprocal lattice vectors
     8.723129429  0.019908274 -0.013646779     0.114599725 -0.005683534 -0.032602122
     0.442616561  8.964326417 -0.006911059    -0.000311944  0.111540403 -0.036678951
     2.907917301  3.186726127  9.666078207     0.000161571  0.000071725  0.103382321
  length of vectors
     8.723162822  8.975249595 10.585096803     0.119282429  0.117416797  0.103382472

VASP's OUTCAR for polymorph S8, relaxed in r2SCAN+D3(BJ)
  FREE ENERGIE OF THE ION-ELECTRON SYSTEM (eV)
  ---------------------------------------------------
  free  energy   TOTEN  =      -309.37903307 eV
  energy  without entropy=     -309.37903307  energy(sigma->0) =     -309.37903307
 Edisp (eV)   -1.82451
  in kB      -4.92437    -4.83694    -5.06483     0.00000     0.00000     0.03583
  external pressure =       -4.94 kB  Pullay stress =        0.00 kB
 VOLUME and BASIS-vectors are now :
 -----------------------------------------------------------------------------
  energy-cutoff  :      600.00
  volume of cell :      381.79
      direct lattice vectors                 reciprocal lattice vectors
    -2.009344236  0.000000000  4.729150011     0.001800248  0.000000000  0.212219387
     6.477943472 -6.253800289 -0.054952106     0.077464192 -0.079951386  0.032913362
     6.477943472  6.253800289 -0.054952106     0.077464192  0.079951386  0.032913362
  length of vectors
     5.138319189  9.004265068  9.004265068     0.212227023  0.116087099  0.116087099

VASP's OUTCAR for polymorph S8, relaxed in r2SCAN+D4
  FREE ENERGIE OF THE ION-ELECTRON SYSTEM (eV)
  ---------------------------------------------------
  free  energy   TOTEN  =      -309.30534448 eV
  energy  without entropy=     -309.30534448  energy(sigma->0) =     -309.30534448
  Edisp (eV):   -1.74486
  in kB      -7.06603    -7.01925    -7.30222     0.00000     0.00000     0.05636
  external pressure =       -7.13 kB  Pullay stress =        0.00 kB
 VOLUME and BASIS-vectors are now :
 -----------------------------------------------------------------------------
  energy-cutoff  :      600.00
  volume of cell :      381.86
      direct lattice vectors                 reciprocal lattice vectors
    -2.005331572  0.000000000  4.726848378     0.001529069 -0.000000000  0.212206149
     6.484214410 -6.248477858 -0.046722556     0.077346786 -0.080019488  0.032813820
     6.484214410  6.248477858 -0.046722556     0.077346786  0.080019488  0.032813820
  length of vectors
     5.134632441  9.005037204  9.005037204     0.212211658  0.116027542  0.116027542

VASP's OUTCAR for polymorph S8, relaxed in r2SCAN+rVV10
  FREE ENERGIE OF THE ION-ELECTRON SYSTEM (eV)
  ---------------------------------------------------
  free  energy   TOTEN  =      -602.33729478 eV
  energy  without entropy=     -602.33729478  energy(sigma->0) =     -602.33729478
  in kB      -6.62262    -6.61141    -6.74576    -0.00000    -0.00000     0.02816
  external pressure =       -6.66 kB  Pullay stress =        0.00 kB
 VOLUME and BASIS-vectors are now :
 -----------------------------------------------------------------------------
  energy-cutoff  :      600.00
  volume of cell :      748.06
      direct lattice vectors                 reciprocal lattice vectors
     6.449995995 -6.246897253  0.131679589     0.076818379 -0.080039735  0.034339153
     6.449995995  6.246897253  0.131679589     0.076818379  0.080039735  0.034339153
    -4.112073337  0.000000000  9.198910721    -0.002199263 -0.000000000  0.107725414
  length of vectors
     8.980173336  8.980173336 10.076165222     0.116131821  0.116131821  0.107747861

VASP's OUTCAR for polymorph S10, relaxed in r2SCAN+D3(BJ)
  FREE ENERGIE OF THE ION-ELECTRON SYSTEM (eV)
  ---------------------------------------------------
  free  energy   TOTEN  =      -618.68968545 eV
  energy  without entropy=     -618.68968545  energy(sigma->0) =     -618.68968545
 Edisp (eV)   -3.67140
  in kB      -6.70981    -7.05960    -6.89760     0.09592     0.05237    -0.05405
  external pressure =       -6.89 kB  Pullay stress =        0.00 kB
 VOLUME and BASIS-vectors are now :
 -----------------------------------------------------------------------------
  energy-cutoff  :      600.00
  volume of cell :      763.41
      direct lattice vectors                 reciprocal lattice vectors
     8.850742188  0.051463477  0.042170913     0.113201171 -0.005023001 -0.039265903
     0.425587897  9.143135152  0.057328829    -0.000472964  0.109610000 -0.034498470
     3.417955873  2.995497739  9.470563227    -0.000501204 -0.000641143  0.105974018
  length of vectors
     8.850992270  9.153214303 10.504617884     0.119923087  0.114911793  0.105977142

VASP's OUTCAR for polymorph S10, relaxed in r2SCAN+D4
  FREE ENERGIE OF THE ION-ELECTRON SYSTEM (eV)
  ---------------------------------------------------
  free  energy   TOTEN  =      -618.55594058 eV
  energy  without entropy=     -618.55594058  energy(sigma->0) =     -618.55594058
  Edisp (eV):   -3.51435
  in kB      -6.86093    -7.13382    -6.84363    -0.03896    -0.00470     0.05284
  external pressure =       -6.95 kB  Pullay stress =        0.00 kB
 VOLUME and BASIS-vectors are now :
 -----------------------------------------------------------------------------
  energy-cutoff  :      600.00
  volume of cell :      769.26
      direct lattice vectors                 reciprocal lattice vectors
     8.882504760  0.051160110  0.038143560     0.112777770 -0.005019311 -0.039123085
     0.426615471  9.158852955  0.054740351    -0.000482503  0.109411984 -0.034388267
     3.425638412  2.997904268  9.490265144    -0.000450497 -0.000610920  0.105726732
  length of vectors
     8.882733988  9.168946761 10.525567018     0.119476503  0.114689877  0.105729457

VASP's OUTCAR for polymorph S10, relaxed in r2SCAN+rVV10
  FREE ENERGIE OF THE ION-ELECTRON SYSTEM (eV)
  ---------------------------------------------------
  free  energy   TOTEN  =      -602.20814990 eV
  energy  without entropy=     -602.20814990  energy(sigma->0) =     -602.20814990
  in kB      -6.43176    -6.37020    -6.51228    -0.04053    -0.00349    -0.12173
  external pressure =       -6.44 kB  Pullay stress =        0.00 kB
 VOLUME and BASIS-vectors are now :
 -----------------------------------------------------------------------------
  energy-cutoff  :      600.00
  volume of cell :      752.44
      direct lattice vectors                 reciprocal lattice vectors
     8.854072900  0.008983653  0.038471626     0.113114361 -0.004472214 -0.038537968
     0.363773582  9.066314506  0.015608350     0.000035288  0.110355332 -0.033890868
     3.314078300  2.883491406  9.392665897    -0.000463366 -0.000165066  0.106680213
  length of vectors
     8.854161038  9.073622957 10.369175971     0.119582751  0.115442156  0.106681347

VASP's OUTCAR for polymorph S17, relaxed in r2SCAN+D3(BJ)
  FREE ENERGIE OF THE ION-ELECTRON SYSTEM (eV)
  ---------------------------------------------------
  free  energy   TOTEN  =      -618.63081291 eV
  energy  without entropy=     -618.63081291  energy(sigma->0) =     -618.63081291
 Edisp (eV)   -3.67951
  in kB      -7.44852    -7.53788    -7.44922     0.00730    -0.12801    -0.17396
  external pressure =       -7.48 kB  Pullay stress =        0.00 kB
 VOLUME and BASIS-vectors are now :
 -----------------------------------------------------------------------------
  energy-cutoff  :      600.00
  volume of cell :      759.68
      direct lattice vectors                 reciprocal lattice vectors
     8.827844187  0.012619370 -0.008792885     0.113244459 -0.007250219 -0.044018597
     0.575603324  9.024787682 -0.005629470    -0.000193797  0.110796113 -0.035554752
     3.900852502  3.065236083  9.530660410     0.000104364  0.000058755  0.104862911
  length of vectors
     8.827857586  9.043126870 10.744571203     0.121714872  0.116361319  0.104862979

VASP's OUTCAR for polymorph S17, relaxed in r2SCAN+D4
  FREE ENERGIE OF THE ION-ELECTRON SYSTEM (eV)
  ---------------------------------------------------
  free  energy   TOTEN  =      -618.48747721 eV
  energy  without entropy=     -618.48747721  energy(sigma->0) =     -618.48747721
  Edisp (eV):   -3.50771
  in kB      -7.13713    -7.01508    -7.28349     0.14506    -0.11130    -0.06926
  external pressure =       -7.15 kB  Pullay stress =        0.00 kB
 VOLUME and BASIS-vectors are now :
 -----------------------------------------------------------------------------
  energy-cutoff  :      600.00
  volume of cell :      765.96
      direct lattice vectors                 reciprocal lattice vectors
     8.842687427  0.019473337 -0.008766455     0.113060190 -0.007262784 -0.043975632
     0.583556212  9.076709716  0.001245996    -0.000277972  0.110194841 -0.035608048
     3.909828273  3.092992865  9.541242863     0.000103916 -0.000021063  0.104772394
  length of vectors
     8.842713215  9.095449338 10.765160350     0.121528642  0.115805497  0.104772448

VASP's OUTCAR for polymorph S17, relaxed in r2SCAN+rVV10
  FREE ENERGIE OF THE ION-ELECTRON SYSTEM (eV)
  ---------------------------------------------------
  free  energy   TOTEN  =      -602.17149550 eV
  energy  without entropy=     -602.17149550  energy(sigma->0) =     -602.17149550
  in kB      -6.07384    -6.01785    -5.88151    -0.04781     0.01921     0.03289
  external pressure =       -5.99 kB  Pullay stress =        0.00 kB
 VOLUME and BASIS-vectors are now :
 -----------------------------------------------------------------------------
  energy-cutoff  :      600.00
  volume of cell :      751.92
      direct lattice vectors                 reciprocal lattice vectors
     8.808063679 -0.004903585  0.004488594     0.113550945 -0.007140791 -0.044328332
     0.566454610  9.004097620  0.000565650     0.000080083  0.111057759 -0.035822190
     3.894054394  3.055879573  9.482697338    -0.000053754 -0.000003245  0.105478346
  length of vectors
     8.808066187  9.021898087 10.696897138     0.122105729  0.116692165  0.105478360

VASP's OUTCAR for CrO2, relaxed in r2SCAN+D3(BJ)
  FREE ENERGIE OF THE ION-ELECTRON SYSTEM (eV)
  ---------------------------------------------------
  free  energy   TOTEN  =       -71.43564391 eV
  energy  without entropy=      -71.43052654  energy(sigma->0) =      -71.43308523
 Edisp (eV)   -0.54073
  in kB     -15.90163   -15.90163   -16.73510    -0.00000     0.00000     0.00000
  external pressure =      -16.18 kB  Pullay stress =        0.00 kB
 VOLUME and BASIS-vectors are now :
 -----------------------------------------------------------------------------
  energy-cutoff  :      600.00
  volume of cell :       56.16
      direct lattice vectors                 reciprocal lattice vectors
     0.000000000  0.000000000  2.909038959     0.000000000  0.000000000  0.343756139
     4.393710657  0.000000000  0.000000000     0.227598055  0.000000000  0.000000000
     0.000000000  4.393710657  0.000000000     0.000000000  0.227598055  0.000000000
  length of vectors
     2.909038959  4.393710657  4.393710657     0.343756139  0.227598055  0.227598055

VASP's OUTCAR for CrO2, relaxed in r2SCAN+D4
  FREE ENERGIE OF THE ION-ELECTRON SYSTEM (eV)
  ---------------------------------------------------
  free  energy   TOTEN  =       -71.59316957 eV
  energy  without entropy=      -71.58806941  energy(sigma->0) =      -71.59061949
  Edisp (eV):   -0.69927
  in kB     -16.00865   -16.00865   -16.92557     0.00000     0.00000     0.00000
  external pressure =      -16.31 kB  Pullay stress =        0.00 kB
 VOLUME and BASIS-vectors are now :
 -----------------------------------------------------------------------------
  energy-cutoff  :      600.00
  volume of cell :       56.07
      direct lattice vectors                 reciprocal lattice vectors
     0.000000000  0.000000000  2.908232406     0.000000000  0.000000000  0.343851474
     4.390692566  0.000000000  0.000000000     0.227754502  0.000000000  0.000000000
     0.000000000  4.390692566  0.000000000     0.000000000  0.227754502  0.000000000
  length of vectors
     2.908232406  4.390692566  4.390692566     0.343851474  0.227754502  0.227754502

VASP's OUTCAR for CrO2, relaxed in r2SCAN+rVV10
  FREE ENERGIE OF THE ION-ELECTRON SYSTEM (eV)
  ---------------------------------------------------
  free  energy   TOTEN  =       -69.55388768 eV
  energy  without entropy=      -69.54878556  energy(sigma->0) =      -69.55133662
  in kB     -15.48412   -15.48412   -18.56600     0.00000     0.00000     0.00000
  external pressure =      -16.51 kB  Pullay stress =        0.00 kB
 VOLUME and BASIS-vectors are now :
 -----------------------------------------------------------------------------
  energy-cutoff  :      600.00
  volume of cell :       56.12
      direct lattice vectors                 reciprocal lattice vectors
     0.000000000  0.000000000  2.911356002     0.000000000  0.000000000  0.343482556
     4.390555343  0.000000000  0.000000000     0.227761621  0.000000000  0.000000000
     0.000000000  4.390555343  0.000000000     0.000000000  0.227761621  0.000000000
  length of vectors
     2.911356002  4.390555343  4.390555343     0.343482556  0.227761621  0.227761621

VASP's OUTCAR for La2Cr3O12, relaxed in r2SCAN+D3(BJ)
  FREE ENERGIE OF THE ION-ELECTRON SYSTEM (eV)
  ---------------------------------------------------
  free  energy   TOTEN  =      -451.12699935 eV
  energy  without entropy=     -451.12699935  energy(sigma->0) =     -451.12699935
 Edisp (eV)   -2.63776
  in kB      -4.36319    -3.54336    -3.62201     0.00000     0.00000    -0.00000
  external pressure =       -3.84 kB  Pullay stress =        0.00 kB
 VOLUME and BASIS-vectors are now :
 -----------------------------------------------------------------------------
  energy-cutoff  :      600.00
  volume of cell :      528.11
      direct lattice vectors                 reciprocal lattice vectors
     3.240531133  5.234590078 -0.000000000     0.154295694  0.095518463 -0.032119995
    -3.240531133  5.234590078 -0.000000000    -0.154295694  0.095518463  0.032119995
     3.240531133 -0.000000000 15.566627482     0.000000000  0.000000000  0.064239990
  length of vectors
     6.156458017  6.156458017 15.900343808     0.184289533  0.184289533  0.064239990

VASP's OUTCAR for La2Cr3O12, relaxed in r2SCAN+D4
  FREE ENERGIE OF THE ION-ELECTRON SYSTEM (eV)
  ---------------------------------------------------
  free  energy   TOTEN  =      -450.93707742 eV
  energy  without entropy=     -450.93707742  energy(sigma->0) =     -450.93707742
  Edisp (eV):   -2.43595
  in kB      -6.43244    -6.21122    -6.23234     0.00000     0.00000     0.00000
  external pressure =       -6.29 kB  Pullay stress =        0.00 kB
 VOLUME and BASIS-vectors are now :
 -----------------------------------------------------------------------------
  energy-cutoff  :      600.00
  volume of cell :      530.41
      direct lattice vectors                 reciprocal lattice vectors
     3.240532474  5.233108648 -0.000000000     0.154295630  0.095545503 -0.031971620
    -3.240532474  5.233108648 -0.000000000    -0.154295630  0.095545503  0.031971620
     3.240532474 -0.000000000 15.638869881     0.000000000  0.000000000  0.063943239
  length of vectors
     6.155199171  6.155199171 15.971077041     0.184277696  0.184277696  0.063943239

VASP's OUTCAR for La2Cr3O12, relaxed in r2SCAN+rVV10
  FREE ENERGIE OF THE ION-ELECTRON SYSTEM (eV)
  ---------------------------------------------------
  free  energy   TOTEN  =      -439.88021893 eV
  energy  without entropy=     -439.88021893  energy(sigma->0) =     -439.88021893
  in kB      -6.85842    -7.39699    -7.25249     0.00000    -0.00000     0.00000
  external pressure =       -7.17 kB  Pullay stress =        0.00 kB
 VOLUME and BASIS-vectors are now :
 -----------------------------------------------------------------------------
  energy-cutoff  :      600.00
  volume of cell :      527.42
      direct lattice vectors                 reciprocal lattice vectors
     3.238057983  5.227390966  0.000000000     0.154413541  0.095650010 -0.032093461
    -3.238057983  5.227390966  0.000000000    -0.154413541  0.095650010  0.032093461
     3.238057983  0.000000000 15.579497485     0.000000000 -0.000000000  0.064186923
  length of vectors
     6.149035356  6.149035356 15.912440459     0.184451773  0.184451773  0.064186923

VASP's OUTCAR for O, relaxed in r2SCAN+D3(BJ)
  FREE ENERGIE OF THE ION-ELECTRON SYSTEM (eV)
  ---------------------------------------------------
  free  energy   TOTEN  =       -12.12646123 eV
  energy  without entropy=      -12.12646123  energy(sigma->0) =      -12.12646123
 Edisp (eV)   -0.04418
  in kB      -2.36503    -2.57425    -2.41374     0.00000     0.00000    -0.24575
  external pressure =       -2.45 kB  Pullay stress =        0.00 kB
 VOLUME and BASIS-vectors are now :
 -----------------------------------------------------------------------------
  energy-cutoff  :      600.00
  volume of cell :       35.90
      direct lattice vectors                 reciprocal lattice vectors
     2.902263220 -1.688682086  0.013953290     0.171768119 -0.296088887  0.106333707
     2.902263220  1.688682086  0.013953290     0.173080625  0.296088887 -0.166665507
     0.641389260  1.688682086  3.666097838    -0.001312506 -0.000000000  0.272999214
  length of vectors
     3.357822759  3.357822759  4.086967180     0.358440753  0.381317352  0.273002369

VASP's OUTCAR for O, relaxed in r2SCAN+D4
  FREE ENERGIE OF THE ION-ELECTRON SYSTEM (eV)
  ---------------------------------------------------
  free  energy   TOTEN  =       -12.12765982 eV
  energy  without entropy=      -12.12765982  energy(sigma->0) =      -12.12765982
  Edisp (eV):   -0.04558
  in kB      -2.16128    -2.46708    -2.11662    -0.00000     0.00000    -0.36211
  external pressure =       -2.25 kB  Pullay stress =        0.00 kB
 VOLUME and BASIS-vectors are now :
 -----------------------------------------------------------------------------
  energy-cutoff  :      600.00
  volume of cell :       35.76
      direct lattice vectors                 reciprocal lattice vectors
     2.896189927 -1.687230920  0.016103026     0.172049415 -0.296343550  0.106328869
     2.896189927  1.687230920  0.016103026     0.173569117  0.296343550 -0.166995287
     0.642831833  1.687230920  3.662233621    -0.001519702 -0.000000000  0.273324156
  length of vectors
     3.351853752  3.351853752  4.083128217     0.358784516  0.381881086  0.273328381

VASP's OUTCAR for O, relaxed in r2SCAN+rVV10
  FREE ENERGIE OF THE ION-ELECTRON SYSTEM (eV)
  ---------------------------------------------------
  free  energy   TOTEN  =       -11.63588569 eV
  energy  without entropy=      -11.63588569  energy(sigma->0) =      -11.63588569
  in kB      -3.16579    -3.18438    -3.31931     0.00000     0.00000    -0.00372
  external pressure =       -3.22 kB  Pullay stress =        0.00 kB
 VOLUME and BASIS-vectors are now :
 -----------------------------------------------------------------------------
  energy-cutoff  :      600.00
  volume of cell :       33.20
      direct lattice vectors                 reciprocal lattice vectors
     2.815249856 -1.635905983 -0.119441202     0.170135268 -0.305641036 -0.176042356
     2.815249856  1.635905983 -0.119441202     0.181905835  0.305641036  0.101391955
     0.757510954 -1.635905983  3.572318291     0.011770567  0.000000000  0.277434312
  length of vectors
     3.258233623  3.258233623  4.001433394     0.391603580  0.369846596  0.277683891

VASP's OUTCAR for O2 gas, relaxed in r2SCAN+D3(BJ)
  FREE ENERGIE OF THE ION-ELECTRON SYSTEM (eV)
  ---------------------------------------------------
  free  energy   TOTEN  =       -12.04109182 eV
  energy  without entropy=      -12.04109182  energy(sigma->0) =      -12.04109182
 Edisp (eV)   -0.00177
  in kB      -0.04019    -0.03436    -0.06121    -0.00009    -0.00224     0.00111
  external pressure =       -0.05 kB  Pullay stress =        0.00 kB
 VOLUME and BASIS-vectors are now :
 -----------------------------------------------------------------------------
  energy-cutoff  :      600.00
  volume of cell :     1634.34
      direct lattice vectors                 reciprocal lattice vectors
    11.284980000 -0.000000000 -0.000000000     0.088613360 -0.000000000 -0.000000000
     0.000000000 11.338940000  0.000000000     0.000000000  0.088191665 -0.000000000
     0.000000000  0.000000000 12.772320000    -0.000000000 -0.000000000  0.078294311
  length of vectors
    11.284980000 11.338940000 12.772320000     0.088613360  0.088191665  0.078294311

VASP's OUTCAR for O2 gas, relaxed in r2SCAN+D4
  FREE ENERGIE OF THE ION-ELECTRON SYSTEM (eV)
  ---------------------------------------------------
  free  energy   TOTEN  =       -12.04110212 eV
  energy  without entropy=      -12.04110212  energy(sigma->0) =      -12.04110212
  Edisp (eV):   -0.00178
  in kB      -0.04019    -0.03435    -0.06124    -0.00009    -0.00224     0.00111
  external pressure =       -0.05 kB  Pullay stress =        0.00 kB
 VOLUME and BASIS-vectors are now :
 -----------------------------------------------------------------------------
  energy-cutoff  :      600.00
  volume of cell :     1634.34
      direct lattice vectors                 reciprocal lattice vectors
    11.284980000 -0.000000000 -0.000000000     0.088613360 -0.000000000 -0.000000000
     0.000000000 11.338940000  0.000000000     0.000000000  0.088191665 -0.000000000
     0.000000000  0.000000000 12.772320000    -0.000000000 -0.000000000  0.078294311
  length of vectors
    11.284980000 11.338940000 12.772320000     0.088613360  0.088191665  0.078294311

VASP's OUTCAR for O2 gas, relaxed in r2SCAN+rVV10
  FREE ENERGIE OF THE ION-ELECTRON SYSTEM (eV)
  ---------------------------------------------------
  free  energy   TOTEN  =       -11.51832217 eV
  energy  without entropy=      -11.51832217  energy(sigma->0) =      -11.51832217
  in kB      -0.04017    -0.03443    -0.06015    -0.00006    -0.00220     0.00086
  external pressure =       -0.04 kB  Pullay stress =        0.00 kB
 VOLUME and BASIS-vectors are now :
 -----------------------------------------------------------------------------
  energy-cutoff  :      600.00
  volume of cell :     1634.34
      direct lattice vectors                 reciprocal lattice vectors
    11.284980000 -0.000000000 -0.000000000     0.088613360 -0.000000000 -0.000000000
     0.000000000 11.338940000  0.000000000     0.000000000  0.088191665 -0.000000000
     0.000000000  0.000000000 12.772320000     0.000000000 -0.000000000  0.078294311
  length of vectors
    11.284980000 11.338940000 12.772320000     0.088613360  0.088191665  0.078294311

VASP's OUTCAR for Cr2O3, relaxed in r2SCAN+D3(BJ)
  FREE ENERGIE OF THE ION-ELECTRON SYSTEM (eV)
  ---------------------------------------------------
  free  energy   TOTEN  =      -128.59389847 eV
  energy  without entropy=     -128.59389847  energy(sigma->0) =     -128.59389847
 Edisp (eV)   -1.01055
  in kB     -17.77158   -17.77158   -17.94065    -0.00000    -0.00000    -0.00000
  external pressure =      -17.83 kB  Pullay stress =        0.00 kB
 VOLUME and BASIS-vectors are now :
 -----------------------------------------------------------------------------
  energy-cutoff  :      600.00
  volume of cell :       96.87
      direct lattice vectors                 reciprocal lattice vectors
    -2.493667961  4.319159606  0.000000000    -0.200507849  0.115763261  0.074126127
     2.493667961  4.319159606  0.000000000     0.200507849  0.115763261  0.074126127
     0.000000000  2.879439737 -4.496840022     0.000000000  0.000000000 -0.222378380
  length of vectors
     4.987335922  4.987335922  5.339732520     0.243103297  0.243103297  0.222378380

VASP's OUTCAR for Cr2O3, relaxed in r2SCAN+D4
  FREE ENERGIE OF THE ION-ELECTRON SYSTEM (eV)
  ---------------------------------------------------
  free  energy   TOTEN  =      -128.85842199 eV
  energy  without entropy=     -128.85842199  energy(sigma->0) =     -128.85842199
  Edisp (eV):   -1.27618
  in kB     -17.82185   -17.82185   -17.86444     0.00000    -0.00000    -0.00000
  external pressure =      -17.84 kB  Pullay stress =        0.00 kB
 VOLUME and BASIS-vectors are now :
 -----------------------------------------------------------------------------
  energy-cutoff  :      600.00
  volume of cell :       96.75
      direct lattice vectors                 reciprocal lattice vectors
    -2.492885306  4.317804008 -0.000000000    -0.200570800  0.115799605  0.074172602
     2.492885306  4.317804008 -0.000000000     0.200570800  0.115799605 -0.148345204
    -2.492885306 -1.439268003 -4.494022393     0.000000000 -0.000000000 -0.222517805
  length of vectors
     4.985770613  4.985770613  5.336872380     0.243186696  0.275035441  0.222517805

VASP's OUTCAR for Cr2O3, relaxed in r2SCAN+rVV10
  FREE ENERGIE OF THE ION-ELECTRON SYSTEM (eV)
  ---------------------------------------------------
  free  energy   TOTEN  =      -125.20710315 eV
  energy  without entropy=     -125.20710315  energy(sigma->0) =     -125.20710315
  in kB     -17.58361   -17.58361   -17.28983     0.00000     0.00000    -0.00000
  external pressure =      -17.49 kB  Pullay stress =        0.00 kB
 VOLUME and BASIS-vectors are now :
 -----------------------------------------------------------------------------
  energy-cutoff  :      600.00
  volume of cell :       96.87
      direct lattice vectors                 reciprocal lattice vectors
    -4.988968581 -0.000000000 -0.000000000    -0.200442232 -0.115725377  0.148345226
     2.494484290 -4.320573529  0.000000000    -0.000000000 -0.231450754  0.074172613
     2.494484290  1.440191176  4.494021726    -0.000000000  0.000000000  0.222517838
  length of vectors
     4.988968581  4.988968581  5.337867905     0.274910453  0.243045321  0.222517838

VASP's OUTCAR for LaCrO4, relaxed in r2SCAN+D3(BJ)
  FREE ENERGIE OF THE ION-ELECTRON SYSTEM (eV)
  ---------------------------------------------------
  free  energy   TOTEN  =      -352.00246204 eV
  energy  without entropy=     -352.00246204  energy(sigma->0) =     -352.00246204
 Edisp (eV)   -2.13856
  in kB      -7.02597    -7.45657    -7.19456     0.00000     0.00000    -0.07939
  external pressure =       -7.23 kB  Pullay stress =        0.00 kB
 VOLUME and BASIS-vectors are now :
 -----------------------------------------------------------------------------
  energy-cutoff  :      600.00
  volume of cell :      326.15
      direct lattice vectors                 reciprocal lattice vectors
    -6.667232597 -0.000000000 -0.002995725    -0.150005726  0.000000000  0.041080233
    -1.860463459 -0.000000000 -6.793539161     0.000066148  0.000000000 -0.147216795
     0.000000000 -7.201682001  0.000000000     0.000000000 -0.138856450  0.000000000
  length of vectors
     6.667233270  7.043685017  7.201682001     0.155529108  0.147216810  0.138856450

VASP's OUTCAR for LaCrO4, relaxed in r2SCAN+D4
  FREE ENERGIE OF THE ION-ELECTRON SYSTEM (eV)
  ---------------------------------------------------
  free  energy   TOTEN  =      -352.01791951 eV
  energy  without entropy=     -352.01791951  energy(sigma->0) =     -352.01791951
  Edisp (eV):   -2.15413
  in kB      -7.41735    -8.23367    -7.68751     0.00000     0.00000    -0.04511
  external pressure =       -7.78 kB  Pullay stress =        0.00 kB
 VOLUME and BASIS-vectors are now :
 -----------------------------------------------------------------------------
  energy-cutoff  :      600.00
  volume of cell :      326.18
      direct lattice vectors                 reciprocal lattice vectors
    -6.668436367 -0.000000000 -0.003966370    -0.149984643  0.000000000  0.041106746
    -1.861786838 -0.000000000 -6.793031773     0.000087574  0.000000000 -0.147233677
     0.000000000 -7.201794829  0.000000000     0.000000000 -0.138854275  0.000000000
  length of vectors
     6.668437546  7.043545336  7.201794829     0.155515779  0.147233703  0.138854275

VASP's OUTCAR for LaCrO4, relaxed in r2SCAN+rVV10
  FREE ENERGIE OF THE ION-ELECTRON SYSTEM (eV)
  ---------------------------------------------------
  free  energy   TOTEN  =      -344.30812838 eV
  energy  without entropy=     -344.30812838  energy(sigma->0) =     -344.30812838
  in kB      -7.45038    -7.47526    -7.59339     0.00000     0.00000    -0.05438
  external pressure =       -7.51 kB  Pullay stress =        0.00 kB
 VOLUME and BASIS-vectors are now :
 -----------------------------------------------------------------------------
  energy-cutoff  :      600.00
  volume of cell :      325.38
      direct lattice vectors                 reciprocal lattice vectors
    -6.665941963 -0.000000000  0.000695385    -0.150012023  0.000000000  0.041073400
    -1.857761736 -0.000000000 -6.785087010    -0.000015374  0.000000000 -0.147377836
    -0.000000000 -7.193934087  0.000000000     0.000000000 -0.139006000  0.000000000
  length of vectors
     6.665941999  7.034819429  7.193934087     0.155533377  0.147377836  0.139006000
